# Searches of neighbouring compositions: K3Na7Li8Si6O3F36

DFT here is VASP in r²SCAN+rVV10. “The potential” is a learned interatomic potential.

K3NaSi2OF10, as DFT relaxed it:
P-1; a 5.363, b 5.755, c 15.134, α 90.0, β 92.5, γ 90.1
K 2i 0.829 0.749 0.250
K 2i 0.747 0.750 0.006
K 2i 0.259 0.250 0.511
Na 2i 0.284 0.249 0.242
Si 2i 0.782 0.250 0.139
Si 2i 0.224 0.751 0.643
O 2i 0.838 0.250 0.249
F 2i 0.445 0.960 0.858
F 2i 0.006 0.461 0.127
F 2i 0.994 0.961 0.873
F 2i 0.743 0.249 0.026
F 2i 0.445 0.542 0.858
F 2i 0.995 0.462 0.378
F 2i 0.452 0.960 0.655
F 2i 0.547 0.458 0.345
F 2i 0.272 0.751 0.531
F 2i 0.995 0.038 0.378
K has 10 or 12 O/F at 2.62–2.96 Å; Na has 7 O/F at 2.38–2.56 Å; Si has 6 O/F at 1.68–1.72 Å.

The relaxation of K3NaSi2OF10 on the coarser k-mesh, printed by the script:
step   energy/eV  volume/Å³  force/(eV/Å)  pressure/GPa  cycles
   1  -270.81362    475.431        0.3576         0.964      10
   2  -270.82597    465.984        0.3665          1.57      11
   3  -270.87393    466.683        0.0369        -0.025      11

VASP's OSZICAR for K3NaSi2OF10, on the final 5×4×2 k-mesh:
       N       E                     dE             d eps       ncg     rms          rms(c)
DAV:   1    -0.271060435953E+03   -0.27106E+03   -0.74564E+00  9424   0.132E+01    0.438E+00
DAV:   2    -0.270897293558E+03    0.16314E+00   -0.67690E-01 11304   0.609E+00    0.364E+00
DAV:   3    -0.270883367720E+03    0.13926E-01   -0.12739E-01 11360   0.157E+00    0.219E+00
DAV:   4    -0.270883485231E+03   -0.11751E-03   -0.17554E-02 11152   0.916E-01    0.639E-01
DAV:   5    -0.270880626830E+03    0.28584E-02   -0.86213E-03 11208   0.442E-01    0.228E-01
DAV:   6    -0.270880629279E+03   -0.24495E-05   -0.87411E-04 12088   0.145E-01    0.225E-01
DAV:   7    -0.270880620969E+03    0.83108E-05   -0.10212E-04 10072   0.602E-02    0.917E-02
DAV:   8    -0.270880582517E+03    0.38451E-04   -0.10752E-04  9328   0.655E-02    0.310E-02
DAV:   9    -0.270880581621E+03    0.89668E-06   -0.56930E-06  5800   0.188E-02
   1 F= -.27088058E+03 E0= -.27088058E+03  d E =-.317712E-13

KNaLi2Si2OF10, as DFT relaxed it:
P1; a 4.920, b 8.397, c 9.324, α 86.4, β 88.1, γ 88.6
K 0.387 0.493 0.990
K 0.925 0.989 0.466
Na 0.512 0.080 0.112
Na 0.517 0.253 0.704
Li 0.994 0.469 0.634
Li 0.592 0.885 0.856
Li 0.986 0.514 0.353
Li 0.461 0.706 0.288
Si 0.006 0.823 0.091
Si 0.999 0.137 0.885
Si 0.488 0.344 0.391
Si 0.474 0.641 0.590
O 0.881 0.973 0.981
O 0.343 0.488 0.497
F 0.096 0.310 0.779
F 0.126 0.662 0.208
F 0.596 0.793 0.680
F 0.646 0.208 0.289
F 0.192 0.643 0.696
F 0.217 0.347 0.287
F 0.301 0.053 0.830
F 0.165 0.941 0.203
F 0.632 0.492 0.274
F 0.629 0.510 0.713
F 0.725 0.834 0.206
F 0.852 0.077 0.734
F 0.859 0.683 0.000
F 0.706 0.243 0.925
F 0.784 0.337 0.490
F 0.779 0.645 0.491
F 0.152 0.214 0.022
F 0.309 0.800 0.998
F 0.349 0.781 0.467
F 0.363 0.190 0.498
K has 9 or 11 F at 2.61–3.11 Å; Na has 6 or 7 O/F at 2.16–2.43 Å; Li has 4 or 6 O/F at 1.82–2.25 Å; Si has 6 O/F at 1.67–1.78 Å.

The relaxation of KNaLi2Si2OF10 on the coarser k-mesh, printed by the script:
step   energy/eV  volume/Å³  force/(eV/Å)  pressure/GPa  cycles
   1  -254.15993    387.286        0.3906         1.305      11
   2  -254.15541    379.589        0.4023          2.18      13
   3  -254.21307     384.09        0.0227        -0.006      14

VASP's OSZICAR for KNaLi2Si2OF10, on the final 5×3×3 k-mesh:
       N       E                     dE             d eps       ncg     rms          rms(c)
DAV:   1    -0.254255213019E+03   -0.25426E+03   -0.53212E+00  9256   0.154E+01    0.371E+00
DAV:   2    -0.254227285261E+03    0.27928E-01   -0.41303E-01 10872   0.485E+00    0.339E+00
DAV:   3    -0.254215022416E+03    0.12263E-01   -0.47551E-02 10504   0.156E+00    0.185E+00
DAV:   4    -0.254212927931E+03    0.20945E-02   -0.10629E-02 12064   0.834E-01    0.236E-01
DAV:   5    -0.254213149185E+03   -0.22125E-03   -0.37364E-03 10992   0.383E-01    0.204E-01
DAV:   6    -0.254213000807E+03    0.14838E-03   -0.49634E-04  9768   0.202E-01    0.875E-02
DAV:   7    -0.254212922814E+03    0.77992E-04   -0.11338E-04 11360   0.907E-02    0.249E-02
DAV:   8    -0.254212877309E+03    0.45506E-04   -0.87034E-05  9760   0.155E-01    0.208E-02
DAV:   9    -0.254212881646E+03   -0.43370E-05   -0.10007E-04  9920   0.520E-02
   1 F= -.25421288E+03 E0= -.25421288E+03  d E =-.131456E-22

Na2Li2Si2OF10, as DFT relaxed it:
P1; a 4.974, b 5.382, c 7.874, α 103.3, β 92.6, γ 112.1
Na 0.390 0.681 0.877
Na 0.846 0.717 0.548
Li 0.765 0.382 0.125
Li 0.081 0.257 0.475
Si 0.613 0.184 0.695
Si 0.399 0.813 0.300
O 0.635 0.012 0.488
F 0.615 0.381 0.903
F 0.761 0.007 0.794
F 0.277 0.963 0.708
F 0.956 0.429 0.698
F 0.160 0.573 0.397
F 0.467 0.391 0.619
F 0.179 0.989 0.329
F 0.592 0.604 0.263
F 0.599 0.015 0.173
F 0.166 0.601 0.107
Na has 7 O/F at 2.19–2.48 Å; Li has 4 or 5 O/F at 1.85–2.13 Å; Si has 6 O/F at 1.67–1.75 Å.

The relaxation of Na2Li2Si2OF10 on the coarser k-mesh, printed by the script:
step   energy/eV  volume/Å³  force/(eV/Å)  pressure/GPa  cycles
   1  -121.82245    190.226        0.3837         1.297       9
   2  -121.82386    186.444        0.3851         2.116      12
   3   -121.8502     188.54        0.0358        -0.102      15
   4  -121.84823    188.518        0.0463        -0.077      11
   5  -121.85131    188.126        0.0075         0.052      13

VASP's OSZICAR for Na2Li2Si2OF10, on the final 5×5×3 k-mesh:
       N       E                     dE             d eps       ncg     rms          rms(c)
DAV:   1    -0.121877544277E+03   -0.12188E+03   -0.24502E+00  7880   0.158E+01    0.246E+00
DAV:   2    -0.121860045562E+03    0.17499E-01   -0.22679E-01  8792   0.513E+00    0.225E+00
DAV:   3    -0.121852526047E+03    0.75195E-02   -0.25856E-02  9208   0.165E+00    0.104E+00
DAV:   4    -0.121851609512E+03    0.91653E-03   -0.53019E-03 10032   0.713E-01    0.190E-01
DAV:   5    -0.121851481927E+03    0.12758E-03   -0.93008E-04  9400   0.289E-01    0.940E-02
DAV:   6    -0.121851416855E+03    0.65072E-04   -0.16766E-04  9640   0.124E-01    0.449E-02
DAV:   7    -0.121851384996E+03    0.31859E-04   -0.45217E-05  8920   0.910E-02    0.883E-03
DAV:   8    -0.121851376328E+03    0.86688E-05   -0.27229E-05  7912   0.467E-02    0.131E-02
DAV:   9    -0.121851374543E+03    0.17848E-05   -0.77593E-06  5296   0.315E-02
   1 F= -.12185137E+03 E0= -.12185137E+03  d E =-.686643E-29

Li2SiF6, as DFT relaxed it:
P321; a 8.125, b 8.125, c 4.469, α 90.0, β 90.0, γ 120.0
Li 3f 0.298 0.000 0.500
Li 3e 0.633 0.000 0.000
Si 1a 0.000 0.000 0.000
Si 2d 0.667 0.333 0.510
F 6g 0.905 0.802 0.785
F 6g 0.583 0.447 0.726
F 6g 0.225 0.756 0.706
Li has 6 F at 1.92–2.11 Å; Si has 6 F at 1.69–1.70 Å.

The relaxation of Li2SiF6 on the coarser k-mesh, printed by the script:
step   energy/eV  volume/Å³  force/(eV/Å)  pressure/GPa  cycles
   1  -193.19372    260.024        0.0286        -0.928       8
   2  -193.20709    254.857        0.0344         0.168      11
   3  -193.20982    255.491         0.009         -0.21      12

VASP's OSZICAR for Li2SiF6, on the final 5×4×4 k-mesh:
       N       E                     dE             d eps       ncg     rms          rms(c)
DAV:   1    -0.193233762768E+03   -0.19323E+03   -0.35920E+00  4384   0.159E+01    0.330E+00
DAV:   2    -0.193208485525E+03    0.25277E-01   -0.13398E-01  4896   0.281E+00    0.271E+00
DAV:   3    -0.193208070363E+03    0.41516E-03   -0.32137E-02  4960   0.884E-01    0.104E+00
DAV:   4    -0.193209646603E+03   -0.15762E-02   -0.33709E-03  5040   0.553E-01    0.230E-01
DAV:   5    -0.193210409912E+03   -0.76331E-03   -0.33860E-04  4552   0.113E-01    0.136E-01
DAV:   6    -0.193210614675E+03   -0.20476E-03   -0.10754E-04  4336   0.664E-02    0.236E-02
DAV:   7    -0.193210595134E+03    0.19541E-04   -0.11560E-05  3112   0.337E-02    0.620E-03
DAV:   8    -0.193210590718E+03    0.44158E-05   -0.88538E-06  2552   0.168E-02
   1 F= -.19321059E+03 E0= -.19321059E+03  d E =-.580182E-12

SiO2, as DFT relaxed it:
P3221; a 4.863, b 4.863, c 5.373, α 90.0, β 90.0, γ 120.0
Si 3a 0.000 0.464 0.333
O 6c 0.132 0.722 0.556
Si has 4 O at 1.61–1.62 Å.

The relaxation of SiO2 on the coarser k-mesh, printed by the script:
step  energy/eV  volume/Å³  force/(eV/Å)  pressure/GPa  cycles
   1  -88.07695    113.867        0.0463        -0.839       9
   2  -88.09082    111.604        0.0394        -0.393      10
   3  -88.09409    109.808         0.026        -0.094      11
   4  -88.09419    110.044        0.0043         0.047      11

VASP's OSZICAR for SiO2, on the final 6×6×4 k-mesh:
       N       E                     dE             d eps       ncg     rms          rms(c)
DAV:   1    -0.881261373194E+02   -0.88126E+02   -0.13329E+00  2960   0.824E+00    0.309E+00
DAV:   2    -0.880983415840E+02    0.27796E-01   -0.99596E-02  3472   0.250E+00    0.250E+00
DAV:   3    -0.880947841023E+02    0.35575E-02   -0.27158E-02  3616   0.875E-01    0.635E-01
DAV:   4    -0.880943534853E+02    0.43062E-03   -0.31748E-03  3808   0.584E-01    0.208E-01
DAV:   5    -0.880942916374E+02    0.61848E-04   -0.31457E-04  3312   0.106E-01    0.732E-02
DAV:   6    -0.880943039136E+02   -0.12276E-04   -0.28413E-05  3408   0.326E-02    0.492E-02
DAV:   7    -0.880943063316E+02   -0.24180E-05   -0.53708E-06  2640   0.245E-02
   1 F= -.88094306E+02 E0= -.88094306E+02  d E =-.463341E-27

K2SiF6, as DFT relaxed it:
Fm-3m; a 7.918, b 7.918, c 7.918, α 90.0, β 90.0, γ 90.0
K 8c 0.250 0.250 0.750
Si 4a 0.000 0.000 0.000
F 24e 0.000 0.000 0.786
K has 12 F at 2.81 Å; Si has 6 F at 1.70 Å.

The relaxation of K2SiF6 on the coarser k-mesh, printed by the script:
step  energy/eV  volume/Å³  force/(eV/Å)  pressure/GPa  cycles
   1  -72.89575    129.917        0.0582        -0.801       9
   2  -72.90802    127.336         0.065        -0.195       9
   3  -72.91222    125.287        0.0068        -0.068      11
   4  -72.91257    124.605        0.0014         -0.02      10
   5  -72.91172    124.097        0.0009         0.052      10

VASP's OSZICAR for K2SiF6, on the final 5×5×5 k-mesh:
       N       E                     dE             d eps       ncg     rms          rms(c)
DAV:   1    -0.729292234379E+02   -0.72929E+02   -0.16201E+00  1376   0.144E+01    0.176E+00
DAV:   2    -0.729138767528E+02    0.15347E-01   -0.55493E-02  1520   0.207E+00    0.154E+00
DAV:   3    -0.729118302336E+02    0.20465E-02   -0.19546E-02  1504   0.790E-01    0.545E-01
DAV:   4    -0.729117972332E+02    0.33000E-04   -0.18901E-03  1600   0.508E-01    0.143E-01
DAV:   5    -0.729117889870E+02    0.82462E-05   -0.18933E-04  1584   0.878E-02    0.550E-02
DAV:   6    -0.729117976089E+02   -0.86219E-05   -0.44862E-05  1456   0.608E-02    0.263E-02
DAV:   7    -0.729117952864E+02    0.23225E-05   -0.43413E-06  1024   0.303E-02
   1 F= -.72911795E+02 E0= -.72911795E+02  d E =-.755632E-21

The lowest states of the two searches for K3NaSi2OF10, in the potential:
group  atoms  Å³/atom  meV/atom
P-1       34    13.98       0.0
P21/m     34    13.96       0.1
Cm        17    13.94       0.9
Cm        51    13.95       0.9
Cm        17    13.97       1.0
P1        51    13.98       1.3
C2        51    13.97       1.3
C2        51    13.76       1.4
P1        34    14.15       1.7
C2/c      34    13.90       1.8
P-1       34    13.87       1.8
P1        51    14.08       1.9

The lowest of them:
P-1; a 5.412, b 5.782, c 15.210, α 90.0, β 92.8, γ 90.1
K 2i 0.835 0.749 0.250
K 2i 0.750 0.750 0.006
K 2i 0.256 0.250 0.511
Na 2i 0.286 0.249 0.241
Si 2i 0.783 0.249 0.141
Si 2i 0.225 0.750 0.644
O 2i 0.848 0.250 0.250
F 2i 0.439 0.958 0.855
F 2i 0.002 0.458 0.126
F 2i 0.997 0.959 0.874
F 2i 0.736 0.249 0.028
F 2i 0.440 0.545 0.856
F 2i 0.988 0.460 0.380
F 2i 0.448 0.958 0.659
F 2i 0.551 0.456 0.341
F 2i 0.286 0.751 0.535
F 2i 0.988 0.040 0.380
K has 10 or 12 O/F at 2.61–3.03 Å; Na has 7 O/F at 2.36–2.57 Å; Si has 6 O/F at 1.68–1.71 Å.

The lowest states of the two searches for K3LiSi2OF10, in the potential:
group  atoms  Å³/atom  meV/atom
P-1       34    12.45       0.0
P1        17    13.09       7.7
P1        17    13.08       7.7
P1        34    13.28       7.7
P1        51    13.88       9.4
P1        34    13.24       9.5
P1        17    13.45      10.2
P1        17    13.46      10.2
C2        34    13.22      10.3
P21       34    13.80      10.4
P1        34    13.20      11.2
P21       34    13.26      11.3

The lowest of them:
P-1; a 5.683, b 7.633, c 10.398, α 74.1, β 84.7, γ 77.5
K 2i 0.303 0.732 0.994
K 2i 0.276 0.043 0.600
K 2i 0.720 0.400 0.622
Li 2i 0.228 0.236 0.846
Si 2i 0.197 0.064 0.201
Si 2i 0.136 0.597 0.716
O 2i 0.949 0.218 0.224
F 2i 0.345 0.484 0.836
F 2i 0.559 0.110 0.824
F 2i 0.982 0.091 0.808
F 2i 0.645 0.318 0.388
F 2i 0.601 0.811 0.793
F 2i 0.192 0.141 0.031
F 2i 0.236 0.392 0.656
F 2i 0.943 0.469 0.813
F 2i 0.776 0.043 0.632
F 2i 0.054 0.328 0.412
K has 8 to 12 O/F at 2.59–3.16 Å; Li has 6 F at 1.87–2.12 Å; Si has 6 O/F at 1.66–1.80 Å.

The lowest states of the two searches for K2NaLiSi2OF10, in the potential:
group  atoms  Å³/atom  meV/atom
P1        17    12.60       0.0
P-1       34    13.50       0.8
P1        17    12.55       1.8
P1        34    13.39       3.3
P1        34    13.51       3.4
P1        17    12.71       4.7
P1        34    12.47       6.7
P1        34    12.83       7.3
P1        17    13.52       8.8
P1        34    12.85       8.8
P1        51    13.52       8.8
P1        34    12.51       8.9

The lowest of them:
P1; a 4.935, b 5.892, c 8.145, α 106.1, β 100.9, γ 102.4
K 0.207 0.389 0.534
K 0.831 0.703 0.955
Na 0.301 0.284 0.070
Li 0.938 0.822 0.469
Si 0.391 0.831 0.314
Si 0.593 0.065 0.731
O 0.364 0.954 0.522
F 0.816 0.175 0.944
F 0.733 0.998 0.351
F 0.819 0.894 0.676
F 0.404 0.837 0.788
F 0.394 0.251 0.809
F 0.794 0.306 0.691
F 0.523 0.600 0.358
F 0.048 0.639 0.266
F 0.259 0.041 0.242
F 0.384 0.691 0.099
K has 9 or 10 O/F at 2.63–3.13 Å; Na has 5 F at 2.22–2.42 Å; Li has 5 O/F at 1.86–2.06 Å; Si has 6 O/F at 1.69–1.73 Å.

The lowest states of the two searches for K2Li2Si2OF10, in the potential:
group  atoms  Å³/atom  meV/atom
C2/m      17    11.96       0.0
P1        17    12.38       4.7
Pc        34    12.29       6.4
P-1       34    11.94       6.6
P1        17    12.65       6.8
P1        34    12.57       8.6
P1        17    12.45       8.6
P1        34    12.55       8.7
P1        34    12.84       9.5
P1        34    12.35      10.0
P1        34    12.34      10.0
P1        17    12.49      10.6

The lowest of them:
C2/m; a 8.828, b 7.917, c 6.719, α 90.0, β 120.0, γ 90.0
K 4i 0.742 0.500 0.326
Li 4g 0.000 0.316 0.000
Si 4i 0.668 0.500 0.764
O 2c 0.000 0.000 0.500
F 4i 0.857 0.500 0.039
F 8j 0.915 0.148 0.135
F 8j 0.778 0.347 0.707
K has 10 O/F at 2.59–2.93 Å; Li has 6 F at 1.95–2.03 Å; Si has 6 O/F at 1.65–1.77 Å.

The lowest states of the two searches for KNaLi2Si2OF10, in the potential:
group  atoms  Å³/atom  meV/atom
P1        34    11.39       0.0
P1        34    11.39       0.1
P2        34    11.50       0.4
P1        34    11.48       0.8
P1        34    11.10       2.1
P1        34    11.30       2.1
P1        34    11.35       2.2
P1        34    11.14       2.3
P1        34    11.11       2.5
P1        34    11.22       4.4
P1        34    11.22       4.6
P1        34    11.73       5.8

The lowest of them:
P1; a 4.933, b 8.416, c 9.356, α 86.2, β 88.2, γ 88.8
K 0.395 0.492 0.993
K 0.936 0.991 0.467
Na 0.516 0.081 0.114
Na 0.513 0.252 0.705
Li 0.993 0.469 0.635
Li 0.585 0.887 0.854
Li 0.987 0.517 0.352
Li 0.463 0.708 0.289
Si 0.006 0.823 0.091
Si 0.997 0.135 0.883
Si 0.488 0.347 0.392
Si 0.476 0.640 0.591
O 0.881 0.971 0.981
O 0.346 0.489 0.497
F 0.090 0.305 0.776
F 0.129 0.666 0.209
F 0.594 0.789 0.682
F 0.641 0.212 0.290
F 0.194 0.640 0.694
F 0.219 0.353 0.288
F 0.292 0.050 0.826
F 0.165 0.942 0.199
F 0.634 0.494 0.276
F 0.627 0.508 0.712
F 0.729 0.835 0.207
F 0.843 0.074 0.736
F 0.859 0.682 0.005
F 0.710 0.240 0.926
F 0.780 0.338 0.490
F 0.778 0.645 0.494
F 0.157 0.211 0.016
F 0.304 0.799 0.998
F 0.354 0.780 0.469
F 0.361 0.195 0.498
K has 9 or 10 F at 2.62–3.09 Å; Na has 6 or 7 O/F at 2.16–2.45 Å; Li has 4 or 6 O/F at 1.82–2.26 Å; Si has 6 O/F at 1.67–1.77 Å.

The lowest states of the two searches for Na2Li2Si2OF10, in the potential:
group  atoms  Å³/atom  meV/atom
P1        17    11.19       0.0
P1        17    11.19       0.0
P1        34    11.32       3.7
P1        34    10.77       4.2
P1        34    11.12       4.4
P1        34    10.24       5.0
P1        34    10.58       5.1
P1        34    11.28       5.3
P1        34    10.24       5.3
P1        34    10.28       5.4
P1        34    11.35       5.6
P1        34    10.43       5.7

The lowest of them:
P1; a 4.992, b 5.410, c 7.898, α 102.9, β 92.1, γ 112.5
Na 0.386 0.673 0.877
Na 0.848 0.718 0.546
Li 0.760 0.387 0.123
Li 0.086 0.259 0.475
Si 0.612 0.180 0.694
Si 0.400 0.816 0.302
O 0.634 0.011 0.488
F 0.616 0.374 0.900
F 0.754 0.002 0.790
F 0.277 0.963 0.707
F 0.955 0.422 0.695
F 0.167 0.575 0.399
F 0.471 0.387 0.619
F 0.180 0.988 0.336
F 0.592 0.613 0.259
F 0.595 0.022 0.177
F 0.167 0.610 0.113
Na has 7 O/F at 2.20–2.56 Å; Li has 4 or 5 O/F at 1.85–2.16 Å; Si has 6 O/F at 1.66–1.73 Å.

The lowest of them:
C2; a 9.603, b 4.749, c 7.690, α 90.0, β 102.5, γ 90.0
Li 4c 0.692 0.505 0.618
Li 4c 0.865 0.424 0.014
Si 4c 0.588 0.451 0.197
O 2a 0.000 0.094 0.000
F 4c 0.813 0.823 0.603
F 4c 0.505 0.151 0.826
F 4c 0.803 0.237 0.771
F 4c 0.788 0.783 0.898
F 4c 0.522 0.596 0.686
Li has 4 or 5 O/F at 1.87–2.05 Å; Si has 6 O/F at 1.67–1.74 Å.

The lowest of them:
P21; a 6.155, b 8.884, c 8.989, α 90.0, β 91.6, γ 90.0
K 2a 0.228 0.120 0.810
Na 2a 0.348 0.877 0.482
Na 2a 0.594 0.119 0.194
Na 2a 0.262 0.843 0.118
Na 2a 0.132 0.196 0.357
Si 2a 0.271 0.414 0.086
Si 2a 0.212 0.542 0.414
O 2a 0.813 0.939 0.741
F 2a 0.851 0.208 0.673
F 2a 0.788 0.729 0.911
F 2a 0.537 0.372 0.142
F 2a 0.478 0.582 0.398
F 2a 0.324 0.010 0.287
F 2a 0.360 0.387 0.907
F 2a 0.225 0.651 0.580
F 2a 0.978 0.951 0.993
F 2a 0.056 0.020 0.549
F 2a 0.724 0.889 0.481
F 2a 0.654 0.099 0.939
K has 9 O/F at 2.64–3.06 Å; Na has 5 or 6 O/F at 2.11–2.49 Å; Si has 6 O/F at 1.67–1.78 Å.
